# Tests for magnetic moments: Sm4Au3Br11

The nominal charges in Sm4Au3Br11 are Sm +2, Au +1 and Br -1.

Our DFT code, spin-polarised r²SCAN+U with U in eV of Sm 4.0 (a trial value), polymorph S1, seeded moments: free atoms (some lines and columns)
Crystal: 36 atoms, lattice volume = 1071.169 Å³
Starting moments: Σ|m| = 48 μB on 8 of 36 sites
SCF iter   1: F=-191235.267387 eV  dr2=1.55e4  M=5.594 μB ∫|m|=10.346 μB
SCF iter   2: F=-203431.524350 eV  dr2=3.78e3  M=9.306 μB ∫|m|=9.837 μB
SCF iter  37: F=-206531.755892 eV  dr2=1.72e-1  M=4.211 μB ∫|m|=26.372 μB
SCF iter  72: F=-206532.001104 eV  dr2=3.26e-6  M=3.560 μB ∫|m|=26.152 μB
SCF converged after 72 iterations
Magnetization: 3.5598 μB (199.7799 up, 196.2201 down)
Absolute magnetization: 30.9414 μB (∫|ρ↑−ρ↓|, with the PAW one-centre terms)
E sigma→0 (E₀):  -206531.968178 eV

Our DFT code, spin-polarised r²SCAN+U with U in eV of Sm 4.0 (a trial value), polymorph S1, seeded moments: nominal charges (some lines and columns)
Crystal: 36 atoms, lattice volume = 1071.169 Å³
Starting moments: Σ|m| = 45.6 μB on 8 of 36 sites
SCF iter   1: dr2=1.55e4  M=5.147 μB ∫|m|=9.641 μB
SCF iter   2: dr2=3.80e3  M=9.118 μB ∫|m|=9.615 μB
SCF iter  15: F=-206540.026119 eV  dr2=3.97e0  M=42.222 μB ∫|m|=44.566 μB
SCF iter  28: F=-206543.233975 eV  dr2=1.83e-6  M=42.225 μB ∫|m|=44.620 μB
SCF converged after 28 iterations
Magnetization: 42.2245 μB (219.1123 up, 176.8877 down)
Absolute magnetization: 44.6040 μB (∫|ρ↑−ρ↓|, with the PAW one-centre terms)
E sigma→0 (E₀):  -206543.195160 eV

Our DFT code, spin-polarised r²SCAN+U with U in eV of Sm 4.0 (a trial value), polymorph S1, seeded moments: last state (some lines and columns)
Crystal: 36 atoms, lattice volume = 1071.169 Å³
Starting moments: Σ|m| = 42.34 μB on 8 of 36 sites
SCF iter   1: dr2=1.55e4  M=4.924 μB ∫|m|=9.058 μB
SCF iter   2: dr2=3.82e3  M=8.423 μB ∫|m|=8.995 μB
SCF iter  41: F=-206543.206386 eV  dr2=3.68e-2  M=42.208 μB ∫|m|=44.613 μB
SCF iter  80: F=-206543.233916 eV  dr2=2.36e-5  M=42.224 μB ∫|m|=44.620 μB
SCF converged after 80 iterations
Magnetization: 42.2244 μB (219.1122 up, 176.8878 down)
Absolute magnetization: 44.6044 μB (∫|ρ↑−ρ↓|, with the PAW one-centre terms)
E sigma→0 (E₀):  -206543.195119 eV

Our DFT code, spin-polarised r²SCAN+U with U in eV of Sm 3.51 (matched to HSE06), polymorph S14, seeded moments: free atoms (some lines and columns)
Crystal: 36 atoms, lattice volume = 1082.524 Å³
Starting moments: Σ|m| = 48 μB on 8 of 36 sites
SCF iter   1: F=-193574.502731 eV  dr2=1.31e4  M=5.221 μB ∫|m|=9.364 μB
SCF iter   2: F=-203283.840342 eV  dr2=3.94e3  M=8.170 μB ∫|m|=8.872 μB
SCF iter  16: F=-206529.504221 eV  dr2=1.67e1  M=43.000 μB ∫|m|=44.786 μB
SCF iter  30: F=-206544.244015 eV  dr2=1.74e-5  M=43.000 μB ∫|m|=44.953 μB
SCF converged after 30 iterations
Magnetization: 43.0000 μB (219.5000 up, 176.5000 down)
Absolute magnetization: 44.9418 μB (∫|ρ↑−ρ↓|, with the PAW one-centre terms)
E sigma→0 (E₀):  -206544.206640 eV

Our DFT code, spin-polarised r²SCAN+U with U in eV of Sm 3.51 (matched to HSE06), polymorph S14, seeded moments: nominal charges (some lines and columns)
Crystal: 36 atoms, lattice volume = 1082.524 Å³
Starting moments: Σ|m| = 45.6 μB on 8 of 36 sites
SCF iter   1: dr2=1.31e4  M=4.918 μB ∫|m|=8.878 μB
SCF iter   2: dr2=3.94e3  M=7.794 μB ∫|m|=8.481 μB
SCF iter  18: F=-206522.678833 eV  dr2=2.49e1  M=43.000 μB ∫|m|=45.017 μB
SCF iter  35: F=-206544.271015 eV  dr2=8.09e-6  M=43.000 μB ∫|m|=44.957 μB
SCF converged after 35 iterations
Magnetization: 43.0000 μB (219.5000 up, 176.5000 down)
Absolute magnetization: 44.9462 μB (∫|ρ↑−ρ↓|, with the PAW one-centre terms)
E sigma→0 (E₀):  -206544.234856 eV

Our DFT code, spin-polarised r²SCAN+U with U in eV of Sm 3.51 (matched to HSE06), polymorph S14, seeded moments: last state (some lines and columns)
Crystal: 36 atoms, lattice volume = 1082.524 Å³
Starting moments: Σ|m| = 42.82 μB on 8 of 36 sites
SCF iter   1: dr2=1.31e4  M=4.772 μB ∫|m|=8.455 μB
SCF iter   2: dr2=3.96e3  M=7.041 μB ∫|m|=7.793 μB
SCF iter  42: F=-206544.270462 eV  dr2=7.36e-4  M=43.000 μB ∫|m|=44.954 μB
SCF iter  82: F=-206544.270988 eV  dr2=2.17e-5  M=43.000 μB ∫|m|=44.957 μB
SCF converged after 82 iterations
Magnetization: 43.0000 μB (219.5000 up, 176.5000 down)
Absolute magnetization: 44.9457 μB (∫|ρ↑−ρ↓|, with the PAW one-centre terms)
E sigma→0 (E₀):  -206544.234840 eV

Our DFT code, spin-polarised r²SCAN+U with U in eV of Sm 3.44 (matched to HSE06), polymorph S18, seeded moments: free atoms (some lines and columns)
Crystal: 36 atoms, lattice volume = 1054.330 Å³
Starting moments: Σ|m| = 48 μB on 8 of 36 sites
SCF iter   1: F=-193654.908937 eV  dr2=1.30e4  M=4.350 μB ∫|m|=9.029 μB
SCF iter   2: F=-203337.634661 eV  dr2=3.88e3  M=8.675 μB ∫|m|=9.234 μB
SCF iter  30: F=-206078.805422 eV  dr2=4.37e2  M=3.981 μB ∫|m|=17.090 μB
SCF iter  59: F=-206526.161294 eV  dr2=6.88e-6  M=-1.559 μB ∫|m|=15.653 μB
SCF converged after 59 iterations
Magnetization: -1.5593 μB (197.2204 up, 198.7796 down)
Absolute magnetization: 23.2175 μB (∫|ρ↑−ρ↓|, with the PAW one-centre terms)
E sigma→0 (E₀):  -206526.121366 eV

Our DFT code, spin-polarised r²SCAN+U with U in eV of Sm 3.44 (matched to HSE06), polymorph S18, seeded moments: nominal charges (some lines and columns)
Crystal: 36 atoms, lattice volume = 1054.330 Å³
Starting moments: Σ|m| = 45.6 μB on 8 of 36 sites
SCF iter   1: dr2=1.30e4  M=4.072 μB ∫|m|=8.547 μB
SCF iter   2: dr2=3.90e3  M=8.293 μB ∫|m|=8.828 μB
SCF iter  21: F=-206543.151921 eV  dr2=1.12e0  M=32.493 μB ∫|m|=44.774 μB
SCF iter  40: F=-206544.199607 eV  dr2=2.53e-6  M=32.569 μB ∫|m|=44.814 μB
SCF converged after 40 iterations
Magnetization: 32.5695 μB (214.2847 up, 181.7153 down)
Absolute magnetization: 44.7995 μB (∫|ρ↑−ρ↓|, with the PAW one-centre terms)
E sigma→0 (E₀):  -206544.161252 eV

Our DFT code, spin-polarised r²SCAN+U with U in eV of Sm 3.44 (matched to HSE06), polymorph S18, seeded moments: last state (some lines and columns)
Crystal: 36 atoms, lattice volume = 1054.330 Å³
Starting moments: Σ|m| = 42.84 μB on 8 of 36 sites
SCF iter   1: dr2=1.30e4  M=3.938 μB ∫|m|=8.119 μB
SCF iter   2: dr2=1.10e3  M=29.894 μB ∫|m|=31.326 μB
SCF iter  44: F=-206544.027491 eV  dr2=2.53e-1  M=43.000 μB ∫|m|=44.955 μB
SCF iter  86: F=-206544.238007 eV  dr2=1.66e-5  M=43.000 μB ∫|m|=44.973 μB
SCF converged after 86 iterations
Magnetization: 43.0000 μB (219.5000 up, 176.5000 down)
Absolute magnetization: 44.9612 μB (∫|ρ↑−ρ↓|, with the PAW one-centre terms)
E sigma→0 (E₀):  -206544.202502 eV

Our DFT code, spin-polarised r²SCAN+U with U in eV of Sm 2.99 (matched to HSE06), polymorph S4, seeded moments: free atoms (some lines and columns)
Crystal: 36 atoms, lattice volume = 1105.397 Å³
Starting moments: Σ|m| = 48 μB on 8 of 36 sites
SCF iter   1: F=-190710.806718 eV  dr2=1.60e4  M=4.527 μB ∫|m|=10.213 μB
SCF iter   2: F=-203382.136316 eV  dr2=3.86e3  M=8.213 μB ∫|m|=9.031 μB
SCF iter  25: F=-206204.745179 eV  dr2=3.48e2  M=48.942 μB ∫|m|=52.097 μB
SCF iter  49: F=-206540.368944 eV  dr2=2.58e-6  M=31.000 μB ∫|m|=36.036 μB
SCF converged after 49 iterations
Magnetization: 30.9998 μB (213.4999 up, 182.5001 down)
Absolute magnetization: 38.7021 μB (∫|ρ↑−ρ↓|, with the PAW one-centre terms)
E sigma→0 (E₀):  -206540.328183 eV

Our DFT code, spin-polarised r²SCAN+U with U in eV of Sm 2.99 (matched to HSE06), polymorph S4, seeded moments: nominal charges (some lines and columns)
Crystal: 36 atoms, lattice volume = 1105.397 Å³
Starting moments: Σ|m| = 45.6 μB on 8 of 36 sites
SCF iter   1: dr2=1.60e4  M=4.278 μB ∫|m|=9.683 μB
SCF iter   2: dr2=3.88e3  M=7.649 μB ∫|m|=8.438 μB
SCF iter  20: F=-204116.412580 eV  dr2=2.45e3  M=14.564 μB ∫|m|=31.474 μB
SCF iter  39: F=-206545.234574 eV  dr2=9.04e-6  M=32.389 μB ∫|m|=44.917 μB
SCF converged after 39 iterations
Magnetization: 32.3888 μB (214.1944 up, 181.8056 down)
Absolute magnetization: 44.9034 μB (∫|ρ↑−ρ↓|, with the PAW one-centre terms)
E sigma→0 (E₀):  -206545.199310 eV

Our DFT code, spin-polarised r²SCAN+U with U in eV of Sm 2.99 (matched to HSE06), polymorph S4, seeded moments: last state (some lines and columns)
Crystal: 36 atoms, lattice volume = 1105.397 Å³
Starting moments: Σ|m| = 42.78 μB on 8 of 36 sites
SCF iter   1: dr2=1.61e4  M=4.124 μB ∫|m|=9.186 μB
SCF iter   2: dr2=3.91e3  M=6.894 μB ∫|m|=7.702 μB
SCF iter  38: F=-206545.264988 eV  dr2=7.82e-2  M=43.001 μB ∫|m|=45.005 μB
SCF iter  75: F=-206545.324430 eV  dr2=2.85e-5  M=43.000 μB ∫|m|=44.989 μB
SCF converged after 75 iterations
Magnetization: 43.0004 μB (219.5002 up, 176.4998 down)
Absolute magnetization: 44.9836 μB (∫|ρ↑−ρ↓|, with the PAW one-centre terms)
E sigma→0 (E₀):  -206545.285420 eV

Our DFT code, spin-polarised r²SCAN+U with U in eV of Sm 4.0 (a trial value), polymorph S5, seeded moments: free atoms (some lines and columns)
Crystal: 36 atoms, lattice volume = 1059.355 Å³
Starting moments: Σ|m| = 48 μB on 8 of 36 sites
SCF iter   1: F=-191135.921586 eV  dr2=1.56e4  M=5.237 μB ∫|m|=10.149 μB
SCF iter   2: F=-203439.461862 eV  dr2=3.78e3  M=7.881 μB ∫|m|=8.687 μB
SCF iter  19: F=-206531.287486 eV  dr2=1.46e1  M=19.288 μB ∫|m|=44.801 μB
SCF iter  36: F=-206543.753920 eV  dr2=7.95e-6  M=21.814 μB ∫|m|=44.633 μB
SCF converged after 36 iterations
Magnetization: 21.8144 μB (208.9072 up, 187.0928 down)
Absolute magnetization: 44.6225 μB (∫|ρ↑−ρ↓|, with the PAW one-centre terms)
E sigma→0 (E₀):  -206543.710054 eV

Our DFT code, spin-polarised r²SCAN+U with U in eV of Sm 4.0 (a trial value), polymorph S5, seeded moments: nominal charges (some lines and columns)
Crystal: 36 atoms, lattice volume = 1059.355 Å³
Starting moments: Σ|m| = 45.6 μB on 8 of 36 sites
SCF iter   1: dr2=1.56e4  M=4.861 μB ∫|m|=9.533 μB
SCF iter   2: dr2=3.78e3  M=7.545 μB ∫|m|=8.350 μB
SCF iter  25: F=-206543.757620 eV  dr2=1.91e-3  M=42.977 μB ∫|m|=44.894 μB
SCF iter  48: F=-206543.765872 eV  dr2=4.22e-6  M=42.978 μB ∫|m|=44.882 μB
SCF converged after 48 iterations
Magnetization: 42.9783 μB (219.4891 up, 176.5109 down)
Absolute magnetization: 44.8747 μB (∫|ρ↑−ρ↓|, with the PAW one-centre terms)
E sigma→0 (E₀):  -206543.724640 eV

Our DFT code, spin-polarised r²SCAN+U with U in eV of Sm 4.0 (a trial value), polymorph S5, seeded moments: last state (some lines and columns)
Crystal: 36 atoms, lattice volume = 1059.355 Å³
Starting moments: Σ|m| = 42.65 μB on 8 of 36 sites
SCF iter   1: dr2=1.56e4  M=4.687 μB ∫|m|=9.030 μB
SCF iter   2: dr2=3.80e3  M=7.049 μB ∫|m|=7.801 μB
SCF iter  41: F=-206543.269795 eV  dr2=6.36e-1  M=42.982 μB ∫|m|=44.875 μB
SCF iter  81: F=-206543.765729 eV  dr2=2.75e-5  M=42.978 μB ∫|m|=44.883 μB
SCF converged after 81 iterations
Magnetization: 42.9778 μB (219.4889 up, 176.5111 down)
Absolute magnetization: 44.8757 μB (∫|ρ↑−ρ↓|, with the PAW one-centre terms)
E sigma→0 (E₀):  -206543.724553 eV

Our DFT code, spin-polarised r²SCAN+U with U in eV of Sm 4.0 (a trial value), polymorph S7, seeded moments: free atoms (some lines and columns)
Crystal: 36 atoms, lattice volume = 1027.064 Å³
Starting moments: Σ|m| = 48 μB on 8 of 36 sites
SCF iter   1: F=-194192.039012 eV  dr2=1.24e4  M=6.229 μB ∫|m|=9.147 μB
SCF iter   2: F=-203343.849598 eV  dr2=3.86e3  M=8.502 μB ∫|m|=9.126 μB
SCF iter  27: F=-206528.898417 eV  dr2=2.71e-2  M=3.457 μB ∫|m|=20.995 μB
SCF iter  53: F=-206528.966520 eV  dr2=9.70e-6  M=3.375 μB ∫|m|=21.015 μB
SCF converged after 53 iterations
Magnetization: 3.3746 μB (199.6873 up, 196.3127 down)
Absolute magnetization: 27.2856 μB (∫|ρ↑−ρ↓|, with the PAW one-centre terms)
E sigma→0 (E₀):  -206528.946040 eV

Our DFT code, spin-polarised r²SCAN+U with U in eV of Sm 4.0 (a trial value), polymorph S7, seeded moments: nominal charges (some lines and columns)
Crystal: 36 atoms, lattice volume = 1027.064 Å³
Starting moments: Σ|m| = 45.6 μB on 8 of 36 sites
SCF iter   1: dr2=1.25e4  M=5.644 μB ∫|m|=8.491 μB
SCF iter   2: dr2=3.87e3  M=8.050 μB ∫|m|=8.679 μB
SCF iter  16: F=-206543.267553 eV  dr2=6.60e-2  M=42.000 μB ∫|m|=44.236 μB
SCF iter  31: F=-206543.366077 eV  dr2=6.43e-6  M=42.000 μB ∫|m|=44.205 μB
SCF converged after 31 iterations
Magnetization: 42.0000 μB (219.0000 up, 177.0000 down)
Absolute magnetization: 44.1827 μB (∫|ρ↑−ρ↓|, with the PAW one-centre terms)
E sigma→0 (E₀):  -206543.333369 eV

Our DFT code, spin-polarised r²SCAN+U with U in eV of Sm 4.0 (a trial value), polymorph S7, seeded moments: last state (some lines and columns)
Crystal: 36 atoms, lattice volume = 1027.064 Å³
Starting moments: Σ|m| = 41.98 μB on 8 of 36 sites
SCF iter   1: dr2=1.25e4  M=5.159 μB ∫|m|=7.674 μB
SCF iter   2: dr2=3.87e3  M=7.182 μB ∫|m|=7.806 μB
SCF iter  10: F=-202842.915161 eV  dr2=3.79e3  M=24.569 μB ∫|m|=27.249 μB
SCF iter  19: F=-206543.366071 eV  dr2=1.14e-5  M=42.000 μB ∫|m|=44.205 μB
SCF converged after 19 iterations
Magnetization: 42.0000 μB (219.0000 up, 177.0000 down)
Absolute magnetization: 44.1828 μB (∫|ρ↑−ρ↓|, with the PAW one-centre terms)
E sigma→0 (E₀):  -206543.333379 eV

Our DFT code, spin-polarised r²SCAN+U with U in eV of Sm 4.0 (a trial value), polymorph S8, seeded moments: free atoms (some lines and columns)
Crystal: 36 atoms, lattice volume = 1065.349 Å³
Starting moments: Σ|m| = 48 μB on 8 of 36 sites
SCF iter   1: F=-186620.847489 eV  dr2=2.02e4  M=3.482 μB ∫|m|=10.090 μB
SCF iter   2: F=-202885.552746 eV  dr2=4.41e3  M=7.136 μB ∫|m|=8.237 μB
SCF iter  20: F=-206537.288814 eV  dr2=7.11e0  M=11.007 μB ∫|m|=44.337 μB
SCF iter  38: F=-206543.286689 eV  dr2=7.27e-6  M=10.898 μB ∫|m|=44.390 μB
SCF converged after 38 iterations
Magnetization: 10.8977 μB (203.4489 up, 192.5511 down)
Absolute magnetization: 44.3711 μB (∫|ρ↑−ρ↓|, with the PAW one-centre terms)
E sigma→0 (E₀):  -206543.245436 eV

Our DFT code, spin-polarised r²SCAN+U with U in eV of Sm 4.0 (a trial value), polymorph S8, seeded moments: nominal charges (some lines and columns)
Crystal: 36 atoms, lattice volume = 1065.349 Å³
Starting moments: Σ|m| = 45.6 μB on 8 of 36 sites
SCF iter   1: dr2=2.02e4  M=3.278 μB ∫|m|=9.589 μB
SCF iter   2: dr2=4.39e3  M=6.986 μB ∫|m|=8.011 μB
SCF iter  16: F=-206534.811022 eV  dr2=9.81e0  M=42.494 μB ∫|m|=44.460 μB
SCF iter  31: F=-206543.304268 eV  dr2=6.43e-6  M=42.500 μB ∫|m|=44.662 μB
SCF converged after 31 iterations
Magnetization: 42.5000 μB (219.2500 up, 176.7500 down)
Absolute magnetization: 44.6467 μB (∫|ρ↑−ρ↓|, with the PAW one-centre terms)
E sigma→0 (E₀):  -206543.268221 eV

Our DFT code, spin-polarised r²SCAN+U with U in eV of Sm 4.0 (a trial value), polymorph S8, seeded moments: last state (some lines and columns)
Crystal: 36 atoms, lattice volume = 1065.349 Å³
Starting moments: Σ|m| = 42.47 μB on 8 of 36 sites
SCF iter   1: dr2=2.01e4  M=3.131 μB ∫|m|=8.944 μB
SCF iter   2: dr2=4.30e3  M=6.709 μB ∫|m|=7.547 μB
SCF iter  17: F=-206543.303877 eV  dr2=4.84e-4  M=42.500 μB ∫|m|=44.662 μB
SCF iter  33: F=-206543.304738 eV  dr2=2.33e-6  M=42.500 μB ∫|m|=44.666 μB
SCF converged after 33 iterations
Magnetization: 42.5000 μB (219.2500 up, 176.7500 down)
Absolute magnetization: 44.6509 μB (∫|ρ↑−ρ↓|, with the PAW one-centre terms)
E sigma→0 (E₀):  -206543.269014 eV
